# A search for the full decomposition for S64: NaLi6Cr8CuO28

Its self-consistent runs, the preliminary ones and those for corrections included. Energies and band edges depend on the cutoff and k-points, and different programs and functionals share no zero
| Program | Functional | Cutoff (eV) | Cell | Å³/atom | k-points | Energy (eV) | Pressure (GPa) | Largest force (eV/Å) |
| --- | --- | --- | --- | --- | --- | --- | --- | --- |
| VASP | r2scan+rvv10 (spin) | 500 | Cr2O4 | 9.446 | 15 | −69.44684 |  | 0.5802 |
| VASP | r2scan+rvv10 (spin) | 600 | Cr2O4 | 9.347 | 24 | −69.55404 | 0.159 | 0.0104 |
| VASP | r2scan+rvv10 | 500 | Cr2O4 | 9.347 | 36 | −67.06453 |  | 0.4733 |
| VASP | r2scan+rvv10 (spin) | 500 | Cr2O4 | 9.347 | 36 | −69.50842 |  | 0.0402 |
| VASP | r2scan+rvv10 (spin) | 500 | Cr2O4 | 9.347 | 36 | −69.07031 |  | 0.0189 |
| VASP | r2scan+rvv10 (spin) | 500 | Cr4O8 | 9.347 | 27 | −138.33828 |  | 0.5509 |
| VASP | r2scan+rvv10 (spin) | 500 | Cr2O4 | 9.347 | 36 | −69.50250 |  | 0.0164 |
| VASP | r2scan+rvv10 (spin) | 500 | Cr4O8 | 9.347 | 28 | −138.38355 |  | 0.1858 |
| VASP | r2scan+rvv10 (spin) | 500 | Cr4O8 | 9.347 | 20 | −138.32255 |  | 0.5496 |
| VASP | r2scan+rvv10 (spin) | 500 | Cr2O4 | 10.667 | 33 | −68.79815 |  | 0.2760 |
| VASP | r2scan+rvv10 (spin) | 500 | Cr2O4 | 10.667 | 33 | −68.33418 |  | 0.6252 |
| VASP | r2scan+rvv10 (spin) | 500 | Cr4O8 | 10.667 | 18 | −136.88034 |  | 0.5671 |
| VASP | r2scan+rvv10 (spin) | 600 | Cr4O8 | 9.329 | 15 | −138.52762 | 0.012 | 0.0085 |
| VASP | r2scan+rvv10 (spin) | 600 | Cr2O4 | 9.347 | 90 | −69.55144 | 0.165 | 0.0389 |
| VASP | r2scan+rvv10 (spin) | 600 | Cr4O8 | 9.329 | 50 | −138.52613 | 0.019 | 0.0126 |
| VASP | r2scan+rvv10 (spin) | 500 | Cr2Cu2O8 | 11.784 | 12 | −117.66604 |  | 0.3391 |
| VASP | r2scan+rvv10 (spin) | 600 | Cr2Cu2O8 | 11.363 | 18 | −117.73341 | −0.039 | 0.0259 |
| VASP | r2scan+rvv10 | 500 | Cr2Cu2O8 | 11.363 | 32 | −117.34737 |  | 0.2234 |
| VASP | r2scan+rvv10 (spin) | 500 | Cr2Cu2O8 | 11.363 | 32 | −117.71003 |  | 0.0407 |
| VASP | r2scan+rvv10 (spin) | 500 | Cr2Cu2O8 | 11.363 | 32 | −117.71237 |  | 0.3214 |
| VASP | r2scan+rvv10 (spin) | 500 | Cr2Cu2O8 | 11.363 | 32 | −117.71005 |  | 0.0414 |
| VASP | r2scan+rvv10 (spin) | 500 | Cr4Cu4O16 | 11.363 | 22 | −235.30461 |  | 0.0439 |
| VASP | r2scan+rvv10 (spin) | 500 | Cr2Cu2O8 | 12.967 | 24 | −116.40309 |  | 2.3623 |
| VASP | r2scan+rvv10 (spin) | 500 | Cr2Cu2O8 | 12.967 | 24 | −116.38290 |  | 2.1810 |
| VASP | r2scan+rvv10 (spin) | 500 | Cr2Cu2O8 | 12.967 | 24 | −116.40309 |  | 2.3639 |
| VASP | r2scan+rvv10 (spin) | 600 | Cr2Cu2O8 | 11.459 | 12 | −117.76580 | −0.053 | 0.0131 |
| VASP | r2scan+rvv10 (spin) | 600 | Cr2Cu2O8 | 11.459 | 32 | −117.76660 | −0.052 | 0.0125 |
| VASP | r2scan+rvv10 (spin) | 500 | Li12Cr6O24 | 12.686 | 6 | −376.55253 |  | 0.2661 |
| VASP | r2scan+rvv10 | 600 | Li12Cr6O24 | 12.293 | 4 | −376.80298 | 0.001 | 0.0077 |
| VASP | r2scan+rvv10 | 600 | Li12Cr6O24 | 12.293 | 12 | −376.80164 | −0.055 | 0.0204 |
| VASP | r2scan+rvv10 (spin) | 500 | Li8Cr8O28 | 12.017 | 6 | −413.57593 |  | 0.5898 |
| VASP | r2scan+rvv10 | 600 | Li8Cr8O28 | 11.197 | 4 | −414.15874 | −0.019 | 0.0289 |
| VASP | r2scan+rvv10 | 600 | Li8Cr8O28 | 11.197 | 17 | −414.15630 | −0.060 | 0.0321 |
| VASP | r2scan+rvv10 (spin) | 500 | Na8Cr8O28 | 14.284 | 7 | −406.46930 |  | 0.4384 |
| VASP | r2scan+rvv10 | 600 | Na8Cr8O28 | 13.567 | 6 | −406.82836 | 0.008 | 0.0196 |
| VASP | r2scan+rvv10 | 600 | Na8Cr8O28 | 13.567 | 19 | −406.82998 | 0.039 | 0.0199 |
| VASP | r2scan+rvv10 (spin) | 500 | Cr2O4 | 9.441 | 15 | −69.49959 |  | 0.0066 |
| VASP | r2scan+rvv10 (spin) | 600 | Cr2O4 | 9.351 | 24 | −69.55397 | 0.070 | 0.0089 |
| VASP | r2scan+rvv10 | 500 | Cr2O4 | 9.351 | 36 | −67.06224 |  | 0.4784 |
| VASP | r2scan+rvv10 (spin) | 500 | Cr2O4 | 9.351 | 36 | −69.50834 |  | 0.0333 |
| VASP | r2scan+rvv10 (spin) | 500 | Cr2O4 | 9.351 | 36 | −69.07006 |  | 0.0233 |
| VASP | r2scan+rvv10 (spin) | 500 | Cr4O8 | 9.351 | 18 | −138.33702 |  | 0.5544 |
| VASP | r2scan+rvv10 (spin) | 500 | Cr2O4 | 9.351 | 36 | −69.50260 |  | 0.0087 |
| VASP | r2scan+rvv10 (spin) | 500 | Cr4O8 | 9.351 | 28 | −138.38333 |  | 0.1787 |
| VASP | r2scan+rvv10 (spin) | 500 | Cr4O8 | 9.351 | 20 | −138.32241 |  | 0.5362 |
| VASP | r2scan+rvv10 (spin) | 500 | Cr2O4 | 10.671 | 33 | −68.79477 |  | 0.2730 |
| VASP | r2scan+rvv10 (spin) | 500 | Cr2O4 | 10.671 | 33 | −68.33126 |  | 0.6328 |
| VASP | r2scan+rvv10 (spin) | 500 | Cr4O8 | 10.671 | 18 | −136.87305 |  | 0.5643 |
| VASP | r2scan+rvv10 (spin) | 600 | Cr2O4 | 9.351 | 90 | −69.55148 | 0.059 | 0.0321 |
| VASP | r2scan+rvv10 (spin) | 500 | Li4Cr4O14 | 13.058 | 9 | −206.85701 |  | 0.4272 |
| VASP | r2scan+rvv10 | 600 | Li4Cr4O14 | 12.621 | 6 | −207.03394 | −0.110 | 0.0251 |
| VASP | r2scan+rvv10 | 600 | Li4Cr4O14 | 12.621 | 24 | −207.03532 | −0.237 | 0.0273 |
| VASP | r2scan+rvv10 (spin) | 500 | Na4Cr4O14 | 14.420 | 14 | −203.07774 |  | 0.5308 |
| VASP | r2scan+rvv10 | 600 | Na4Cr4O14 | 13.364 | 7 | −203.35813 | −0.019 | 0.0157 |
| VASP | r2scan+rvv10 | 600 | Na4Cr4O14 | 13.364 | 38 | −203.35886 | −0.043 | 0.0163 |
| VASP | r2scan+rvv10 (spin) | 500 | Cu4Li2 | 13.216 | 8 | −50.44626 |  | 0.0000 |
| VASP | r2scan+rvv10 | 600 | Cu4Li2 | 13.117 | 10 | −50.51110 | −0.030 | 0.0000 |
| VASP | r2scan+rvv10 (spin) | 500 | Cu4Li2 | 13.117 | 20 | −50.42159 |  | 0.0000 |
| VASP | r2scan+rvv10 | 500 | Cu4Li2 | 13.117 | 20 | −50.42160 |  | 0.0000 |
| VASP | r2scan+rvv10 | 600 | Cu4Li2 | 13.117 | 29 | −50.39688 | 0.189 | 0.0000 |
